# Thermal expansion and heat capacity: Sr3V5F26, polymorph S1

The nominal charges in Sr3V5F26 are Sr +2, V +4 and F -1.

Thermal expansion and heat capacity of polymorph S1, from harmonic phonons in the learned potential
| At 300 K | Value | Error bar | The bar covers |
| --- | --- | --- | --- |
| Volume expansion, first order (10⁻⁶/K) | 50.0 | ±3.6 | supercell, mesh and strain; the two theories |
| Volume expansion, quasi-harmonic over volume (10⁻⁶/K) | 53.5 | ±3.9 | the two theories; the fit's range |
| Grüneisen parameter, αBV/Cv | 0.68 | ±0.05 | supercell, mesh and strain; the two theories |
| Cp (J/(K mol of atoms)) | 20.46 | ±0.08 | supercell, mesh and strain; the expansion's bar |
| Vibrational entropy (J/(K mol of atoms)) | 24.56 | ±0.14 | supercell, mesh and strain |
| Static bulk modulus (GPa) | 30.4 | ±0.1 | supercell, mesh and strain |
| Bulk modulus, quasi-harmonic over volume (GPa) | 26.8 | ±1.1 | the fit's range |
| Cp (J/(g K)) | 0.688 | ±0.003 | supercell, mesh and strain; the expansion's bar |
| Debye temperature of the hot limit, from the mean square frequency (K) | 680 | not calculated | nothing |

Linear expansion of S1 at 300 K, to first order (10⁻⁶/K)
| Run | Along a | Along b | Along c | Least principal value | Middle | Greatest |
| --- | --- | --- | --- | --- | --- | --- |
| Main | 2.2 | 33.6 | 14.2 | 0.7 | 15.6 | 33.6 |
| Repeated with other settings | 3.3 | 39.3 | 7.5 | 1.4 | 9.3 | 39.3 |

Against temperature
| T (K) | Volume expansion, first order (10⁻⁶/K) | Volume expansion, quasi-harmonic over volume (10⁻⁶/K) | Cp, first order (J/(g K)) | Bulk modulus, quasi-harmonic over volume (GPa) |
| --- | --- | --- | --- | --- |
| 100 | 32.0 | 32.0 | 0.346 | 28.5 |
| 200 | 44.9 | 46.5 | 0.573 | 27.7 |
| 300 | 50.0 | 53.5 | 0.688 | 26.8 |
| 400 | 52.4 | 58.1 | 0.749 | 25.9 |
| 600 | 54.5 | 64.8 | 0.806 | 24.0 |
| 900 | 55.6 | 74.6 | 0.842 | 21.1 |

Sources of the error bar on the first-order volume expansion of S1, added in quadrature
| Source | Arithmetic | Change (10⁻⁶/K) |
| --- | --- | --- |
| supercell, mesh and strain | 50.03 − 49.97 | 0.06 |
| the two theories | 53.55 − 49.97 | 3.58 |

Limits and warnings
No bar covers anharmonicity beyond the quasi-harmonic level or the functional's error.
The potential has no spins, so magnetic order, its heat capacity and its coupling to the lattice are left out.
In S1 43% of the rms force at 600 K isn't harmonic, so its values at that temperature and above are rough.
No separate long-range electric term is added to the phonons, so the splitting of longitudinal from transverse optical modes is missing at Γ and rough near it.
Values above room temperature assume that the phase survives.

Wall time and hardware
The relaxation and the phonons at rest, under strain and at each volume, with their tests, in the learned potential, for S1 (34 atoms in the cell): 15 s on one H100 and 20 CPU cores, both shared with up to five other calculations.


The route over volume fits a parabola to the phonons' free energy and entropy. On the same volumes, other polynomials give:
| T (K) | Fit | Volume expansion (10⁻⁶/K) | Bulk modulus (GPa) |
| --- | --- | --- | --- |
| 300 | Parabola, as above | 53.5 | 26.8 |
| 300 | Cubic | 49.3 | 28.6 |
| 300 | Quartic | 50.3 | 28.6 |
So these quasi-harmonic values hang on the fit's order, which no bar covers. The higher orders also follow the noise more, so they
  don't replace the parabola's.